# A pull to the peak of the stress for S4: Sn2B2OF8

Its self-consistent runs. A gap that is reported also takes in k-points off these meshes
| Program | Functional | Cutoff (eV) | Cell | Å³/atom | k-points | Energy (eV) | Band edges on its mesh (eV) | Pressure (GPa) | Largest force (eV/Å) |
| --- | --- | --- | --- | --- | --- | --- | --- | --- | --- |
| Our DFT code | r2scan+rvv10 | 500 | Sn4B4O2F16 | 12.704 | 26 | −38878.83703 | 3.7818 8.4976 | −0.171 | 0.0016 |
| Our DFT code | r2scan+rvv10 | 500 | Sn4B4O2F16 | 12.831 | 26 | −38878.83412 | 3.6510 8.3819 | −0.341 | 0.0016 |
| Our DFT code | r2scan+rvv10 | 500 | Sn4B4O2F16 | 12.831 | 26 | −38878.83015 | 3.6412 8.3651 | −0.461 | 0.0007 |
| Our DFT code | r2scan+rvv10 | 500 | Sn4B4O2F16 | 12.703 | 26 | −38878.83432 | 3.7816 8.5012 | −0.161 | 0.0009 |
| Our DFT code | r2scan+rvv10 | 500 | Sn4B4O2F16 | 12.703 | 26 | −38878.83136 | 3.7835 8.4702 | −0.252 | 0.0006 |
| Our DFT code | r2scan+rvv10 | 500 | Sn4B4O2F16 | 12.703 | 26 | −38878.83351 | 3.7788 8.5028 | −0.110 | 0.0013 |
| Our DFT code | r2scan+rvv10 | 500 | Sn4B4O2F16 | 12.700 | 26 | −38878.83740 | 3.7868 8.5072 | −0.159 | 0.0009 |
| Our DFT code | r2scan+rvv10 | 500 | Sn4B4O2F16 | 12.701 | 26 | −38878.83740 | 3.7854 8.5060 | −0.164 | 0.0023 |
| Our DFT code | r2scan+rvv10 | 500 | Sn4B4O2F16 | 12.701 | 26 | −38878.83740 | 3.7856 8.5062 | −0.163 | 0.0023 |
| Our DFT code | r2scan+rvv10 | 500 | Sn4B4O2F16 | 12.699 | 26 | −38878.83740 | 3.7873 8.5080 | −0.150 | 0.0022 |
| Our DFT code | r2scan+rvv10 | 500 | Sn4B4O2F16 | 12.702 | 26 | −38878.83740 | 3.7847 8.5054 | −0.166 | 0.0024 |
| Our DFT code | r2scan+rvv10 | 500 | Sn4B4O2F16 | 12.701 | 26 | −38878.83741 | 3.7853 8.5060 | −0.160 | 0.0020 |
| Our DFT code | r2scan+rvv10 | 500 | Sn4B4O2F16 | 12.701 | 26 | −38878.83740 | 3.7857 8.5064 | −0.159 | 0.0014 |
| Our DFT code | r2scan+rvv10 | 500 | Sn4B4O2F16 | 12.701 | 26 | −38878.83740 | 3.7851 8.5057 | −0.163 | 0.0021 |
| Our DFT code | r2scan+rvv10 | 500 | Sn4B4O2F16 | 12.701 | 26 | −38878.83741 | 3.7850 8.5057 | −0.163 | 0.0018 |
| Our DFT code | r2scan+rvv10 | 500 | Sn4B4O2F16 | 12.851 | 26 | −38878.77158 | 3.5932 8.3808 | −0.476 | 0.0017 |
| Our DFT code | r2scan+rvv10 | 500 | Sn4B4O2F16 | 12.859 | 26 | −38878.77189 | 3.5837 8.3710 | −0.500 | 0.0016 |
| Our DFT code | r2scan+rvv10 | 500 | Sn4B4O2F16 | 12.876 | 26 | −38878.77217 | 3.5655 8.3530 | −0.534 | 0.0016 |
| Our DFT code | r2scan+rvv10 | 500 | Sn4B4O2F16 | 12.879 | 26 | −38878.77224 | 3.5620 8.3501 | −0.538 | 0.0013 |
| Our DFT code | r2scan+rvv10 | 500 | Sn4B4O2F16 | 12.881 | 26 | −38878.77232 | 3.5602 8.3483 | −0.529 | 0.0020 |
| Our DFT code | r2scan+rvv10 | 500 | Sn4B4O2F16 | 12.882 | 26 | −38878.77233 | 3.5593 8.3475 | −0.527 | 0.0020 |
| Our DFT code | r2scan+rvv10 | 500 | Sn4B4O2F16 | 12.883 | 26 | −38878.77233 | 3.5587 8.3465 | −0.525 | 0.0016 |
| Our DFT code | r2scan+rvv10 | 500 | Sn4B4O2F16 | 13.109 | 26 | −38878.60344 | 3.3006 8.1666 | −0.741 | 0.0014 |
| Our DFT code | r2scan+rvv10 | 500 | Sn4B4O2F16 | 13.139 | 26 | −38878.60390 | 3.2718 8.1392 | −0.775 | 0.0013 |
| Our DFT code | r2scan+rvv10 | 500 | Sn4B4O2F16 | 13.182 | 26 | −38878.60436 | 3.2275 8.1014 | −0.843 | 0.0014 |
| Our DFT code | r2scan+rvv10 | 500 | Sn4B4O2F16 | 13.184 | 26 | −38878.60443 | 3.2249 8.0991 | −0.844 | 0.0022 |
| Our DFT code | r2scan+rvv10 | 500 | Sn4B4O2F16 | 13.182 | 26 | −38878.60449 | 3.2265 8.1020 | −0.837 | 0.0011 |
| Our DFT code | r2scan+rvv10 | 500 | Sn4B4O2F16 | 13.191 | 26 | −38878.60462 | 3.2162 8.0961 | −0.841 | 0.0009 |
| Our DFT code | r2scan+rvv10 | 500 | Sn4B4O2F16 | 13.485 | 26 | −38878.38662 | 2.9266 7.8658 | −0.941 | 0.0023 |
| Our DFT code | r2scan+rvv10 | 500 | Sn4B4O2F16 | 13.526 | 26 | −38878.38803 | 2.8836 7.8246 | −0.986 | 0.0011 |
| Our DFT code | r2scan+rvv10 | 500 | Sn4B4O2F16 | 13.569 | 26 | −38878.39028 | 2.8344 7.7843 | −1.024 | 0.0022 |
| Our DFT code | r2scan+rvv10 | 500 | Sn4B4O2F16 | 13.601 | 26 | −38878.40416 | 2.7905 7.7853 | −0.920 | 0.0014 |
| Our DFT code | r2scan+rvv10 | 500 | Sn4B4O2F16 | 13.660 | 26 | −38878.41162 | 2.7266 7.7603 | −0.842 | 0.0023 |
| Our DFT code | r2scan+rvv10 | 500 | Sn4B4O2F16 | 13.624 | 26 | −38878.40958 | 2.7610 7.7764 | −0.874 | 0.0019 |
| Our DFT code | r2scan+rvv10 | 500 | Sn4B4O2F16 | 13.621 | 26 | −38878.41348 | 2.7598 7.7880 | −0.827 | 0.0016 |
| Our DFT code | r2scan+rvv10 | 500 | Sn4B4O2F16 | 13.609 | 26 | −38878.43008 | 2.7768 7.8542 | −0.577 | 0.0017 |
| Our DFT code | r2scan+rvv10 | 500 | Sn4B4O2F16 | 13.566 | 26 | −38878.43897 | 2.8406 7.9538 | −0.261 | 0.0022 |
| Our DFT code | r2scan+rvv10 | 500 | Sn4B4O2F16 | 13.513 | 26 | −38878.45812 | 2.8934 8.0161 | −0.186 | 0.0021 |
| Our DFT code | r2scan+rvv10 | 500 | Sn4B4O2F16 | 13.404 | 26 | −38878.48606 | 3.0092 8.1488 | −0.045 | 0.0012 |
| Our DFT code | r2scan+rvv10 | 500 | Sn4B4O2F16 | 13.305 | 26 | −38878.49447 | 3.1147 8.2139 | −0.017 | 0.0015 |
| Our DFT code | r2scan+rvv10 | 500 | Sn4B4O2F16 | 13.429 | 26 | −38878.49935 | 2.9755 8.0717 | −0.234 | 0.0006 |
| Our DFT code | r2scan+rvv10 | 500 | Sn4B4O2F16 | 13.848 | 26 | −38878.15090 | 2.5983 7.5288 | −0.972 | 0.0015 |
| Our DFT code | r2scan+rvv10 | 500 | Sn4B4O2F16 | 13.952 | 26 | −38878.15937 | 2.4941 7.4190 | −1.087 | 0.0021 |
| Our DFT code | r2scan+rvv10 | 500 | Sn4B4O2F16 | 14.052 | 26 | −38878.18640 | 2.3859 7.4000 | −1.134 | 0.0020 |
| Our DFT code | r2scan+rvv10 | 500 | Sn4B4O2F16 | 14.144 | 26 | −38878.21044 | 2.3197 7.3720 | −1.114 | 0.0016 |
| Our DFT code | r2scan+rvv10 | 500 | Sn4B4O2F16 | 14.245 | 26 | −38878.23814 | 2.2695 7.3380 | −0.964 | 0.0012 |
| Our DFT code | r2scan+rvv10 | 500 | Sn4B4O2F16 | 14.354 | 26 | −38878.27988 | 2.2194 7.2663 | −0.834 | 0.0016 |
| Our DFT code | r2scan+rvv10 | 500 | Sn4B4O2F16 | 14.331 | 26 | −38878.31171 | 2.2516 7.2652 | −0.777 | 0.0010 |
| Our DFT code | r2scan+rvv10 | 500 | Sn4B4O2F16 | 14.235 | 26 | −38878.34522 | 2.3362 7.3162 | −0.689 | 0.0016 |
| Our DFT code | r2scan+rvv10 | 500 | Sn4B4O2F16 | 14.089 | 26 | −38878.37385 | 2.4582 7.4027 | −0.610 | 0.0014 |
| Our DFT code | r2scan+rvv10 | 500 | Sn4B4O2F16 | 13.864 | 26 | −38878.38821 | 2.6408 7.5572 | −0.532 | 0.0014 |
| Our DFT code | r2scan+rvv10 | 500 | Sn4B4O2F16 | 13.839 | 26 | −38878.39786 | 2.6498 7.6137 | −0.573 | 0.0011 |
| Our DFT code | r2scan+rvv10 | 500 | Sn4B4O2F16 | 13.709 | 26 | −38878.40573 | 2.7491 7.8026 | −0.560 | 0.0008 |
| Our DFT code | r2scan+rvv10 | 500 | Sn4B4O2F16 | 13.708 | 26 | −38878.40620 | 2.7528 7.8087 | −0.566 | 0.0018 |
